# Inelastic neutron scattering: Rb3Er2Cl3O12, polymorph S1

The nominal charges in Rb3Er2Cl3O12 are Rb +1, Er +3, Cl +5 and O -2.

Inelastic neutron scattering of polymorph S1: peaks of a powder's coherent one-phonon spectrum at 20 K, from the learned potential's phonons, averaged over Q from 2 to 10 1/Å
A peak is a bin, 1.30 meV wide, that stands over three combined standard errors above the dip between it and any higher one. The search starts after the first bin that lies wholly above 0.1 THz, and at most the ten highest are listed.
| Energy (meV) | THz | S (fm² per meV and atom) | Standard error of S over ten batches of directions |
| --- | --- | --- | --- |
| 5.9 | 1.42 | 0.5298 | ±0.0077 |
| 20.2 | 4.88 | 0.2593 | ±0.0035 |
| 25.4 | 6.14 | 0.0423 | ±0.0017 |
| 28.0 | 6.77 | 0.0459 | ±0.0008 |
| 30.6 | 7.40 | 0.0269 | ±0.0007 |
| 35.8 | 8.66 | 0.0237 | ±0.0007 |
| 43.6 | 10.55 | 0.0229 | ±0.0009 |
| 47.6 | 11.50 | 0.0173 | ±0.0004 |
| 104.9 | 25.36 | 0.0168 | ±0.0004 |
| 197.4 | 47.73 | 0.0175 | ±0.0002 |

Limits and warnings
The bars cover the sampling alone. Incoherent scattering, absorption, scattering by several phonons and the modes' widths are left out, as is which Q and E an instrument can reach.
In S1 95% of the rms force at 100 K isn't harmonic, so its values at that temperature and above are rough.
No separate long-range electric term is added to the phonons, so the splitting of longitudinal from transverse optical modes is missing at Γ and rough near it.
The potential has no spins, and magnetic scattering is left out.

Wall time and hardware
The phonons, the pair distributions and the neutron spectra together, in the learned potential, for S1 (40 atoms in the cell): 55 s on one H100 and 20 CPU cores, both shared with up to five other calculations.
